# Fermi surface and conduction: Sc2Ti3Si3H30, polymorph S170

The nominal charges in Sc2Ti3Si3H30 are Sc +3, Ti +4, Si +4 and H -1.

The Fermi surface of state S170, which stands for 100% of the polymorph at 300 K (VASP, r²SCAN without spin polarisation or U; no spin–orbit coupling; BoltzTraP2; directions are Cartesian; ± is the change on a mesh twice as coarse)
| Quantity at 300 K | Value |
| --- | --- |
| Bands that are partly filled | 3 |
| The widest one's width (eV) | 1.62 |
| States per eV and atom | 0.115 ± 0.015 |
| Mean σ/τ (10¹⁹ S/(m s)) | 3.8 ± 0.8 |
| Unscreened plasma energy along (0.00, 0.00, 1.00) (eV) | under 0.01 |
| Unscreened plasma energy along (0.03, 1.00, 0.00) (eV) | 1.52 ± 0.23 |
| Unscreened plasma energy along (1.00, −0.03, 0.00) (eV) | 1.83 ± 0.14 |
| Root mean square speed (10⁶ m/s) | 0.27 |
| Resistivity times free path, for grains side by side (10⁻¹⁶ Ω m²) | 73 ± 7 |
| Seebeck coefficient with one time between collisions (μV/K) | +4 ± 6 |

Conditions
The crystal conducts over twenty times worse along (0.00, 0.00, 1.00) than across it, so band transport hardly applies that way.

Wall time and hardware
VASP, r²SCAN, the density and the bands on the dense mesh, with their sums; 38 atoms; 4141 s on 16 CPUs (AMD EPYC)
